# Phonons of S3065 in DFT: SiMo3H22

Calculated with VASP (r²SCAN+rVV10) and phonopy.

## The displacements

| Run | Atom | Displacement (Å) | Energy above the undisplaced cell (meV) | Restoring force over displacement (eV/Å²) | Electronic steps |
| --- | --- | --- | --- | --- | --- |
| 1 | H 1 | −0.0077 0.0184 0.0001 | 0.36 | 1.556 | 11 |
| 2 | H 1 | −0.0032 −0.0056 0.0189 | 6.47 | 32.364 | 11 |
| 3 | H 1 | 0.0200 −0.0000 −0.0000 | 0.59 | 2.585 | 11 |
| 4 | H 4 | −0.0077 0.0184 0.0001 | 1.57 | 7.840 | 11 |
| 5 | H 4 | −0.0032 −0.0056 0.0189 | 3.93 | 19.432 | 11 |
| 6 | H 4 | 0.0200 −0.0000 −0.0000 | 0.20 | 0.991 | 11 |
| 7 | H 7 | −0.0077 0.0184 0.0001 | 1.06 | 4.904 | 11 |
| 8 | H 7 | −0.0032 −0.0056 0.0189 | 0.86 | 4.339 | 11 |
| 9 | H 7 | 0.0200 −0.0000 −0.0000 | 0.53 | 2.295 | 11 |
| 10 | H 10 | −0.0077 0.0184 0.0001 | 0.48 | 3.224 | 11 |
| 11 | H 10 | −0.0032 −0.0056 0.0189 | 1.09 | 5.742 | 11 |
| 12 | H 10 | 0.0200 −0.0000 −0.0000 | 1.65 | 7.239 | 11 |
| 13 | H 13 | −0.0077 0.0184 0.0001 | 0.69 | 4.625 | 11 |
| 14 | H 13 | −0.0032 −0.0056 0.0189 | 0.60 | 2.988 | 11 |
| 15 | H 13 | 0.0200 −0.0000 −0.0000 | 1.83 | 5.927 | 11 |
| 16 | H 16 | −0.0077 0.0184 0.0001 | 1.18 | 5.245 | 11 |
| 17 | H 16 | −0.0032 −0.0056 0.0189 | 0.72 | 3.745 | 11 |
| 18 | H 16 | 0.0200 −0.0000 −0.0000 | 0.87 | 4.224 | 11 |
| 19 | H 19 | −0.0077 0.0184 0.0001 | 2.62 | 11.206 | 11 |
| 20 | H 19 | −0.0032 −0.0056 0.0189 | 3.45 | 19.182 | 11 |
| 21 | H 19 | 0.0200 −0.0000 −0.0000 | 0.16 | 0.958 | 11 |
| 22 | H 22 | −0.0077 0.0184 0.0001 | 1.16 | 5.600 | 11 |
| 23 | H 22 | −0.0032 −0.0056 0.0189 | 0.66 | 3.068 | 11 |
| 24 | H 22 | 0.0200 −0.0000 −0.0000 | 0.40 | 2.081 | 11 |
| 25 | H 25 | −0.0077 0.0184 0.0001 | 0.37 | 2.073 | 11 |
| 26 | H 25 | −0.0032 −0.0056 0.0189 | 7.26 | 36.451 | 11 |
| 27 | H 25 | 0.0200 −0.0000 −0.0000 | 0.58 | 3.165 | 11 |
| 28 | H 28 | −0.0077 0.0184 0.0001 | 1.20 | 5.854 | 11 |
| 29 | H 28 | −0.0032 −0.0056 0.0189 | 1.13 | 5.611 | 11 |
| 30 | H 28 | 0.0200 −0.0000 −0.0000 | 0.42 | 1.848 | 11 |
| 31 | H 31 | −0.0077 0.0184 0.0001 | 1.45 | 7.254 | 11 |
| 32 | H 31 | −0.0032 −0.0056 0.0189 | 4.00 | 20.196 | 11 |
| 33 | H 31 | 0.0200 −0.0000 −0.0000 | 0.27 | 1.384 | 11 |
| 34 | H 34 | −0.0077 0.0184 0.0001 | 2.87 | 15.899 | 11 |
| 35 | H 34 | −0.0032 −0.0056 0.0189 | 3.37 | 14.858 | 11 |
| 36 | H 34 | 0.0200 −0.0000 −0.0000 | 0.13 | 0.617 | 11 |
| 37 | H 37 | −0.0077 0.0184 0.0001 | 0.37 | 3.705 | 11 |
| 38 | H 37 | −0.0032 −0.0056 0.0189 | 1.17 | 6.882 | 11 |
| 39 | H 37 | 0.0200 −0.0000 −0.0000 | 3.14 | 8.703 | 11 |
| 40 | H 40 | −0.0077 0.0184 0.0001 | 0.49 | 2.848 | 11 |
| 41 | H 40 | −0.0032 −0.0056 0.0189 | 0.98 | 4.368 | 11 |
| 42 | H 40 | 0.0200 −0.0000 −0.0000 | 1.43 | 7.581 | 11 |
| 43 | H 43 | −0.0077 0.0184 0.0001 | 0.14 | 2.915 | 11 |
| 44 | H 43 | −0.0032 −0.0056 0.0189 | 2.37 | 11.854 | 11 |
| 45 | H 43 | 0.0200 −0.0000 −0.0000 | 0.92 | 2.220 | 11 |
| 46 | H 46 | −0.0077 0.0184 0.0001 | 0.74 | 3.970 | 11 |
| 47 | H 46 | −0.0032 −0.0056 0.0189 | 1.42 | 7.850 | 11 |
| 48 | H 46 | 0.0200 −0.0000 −0.0000 | 0.92 | 3.053 | 11 |
| 49 | H 49 | −0.0077 0.0184 0.0001 | 2.67 | 12.903 | 11 |
| 50 | H 49 | −0.0032 −0.0056 0.0189 | 0.94 | 4.385 | 11 |
| 51 | H 49 | 0.0200 −0.0000 −0.0000 | 0.28 | 1.365 | 11 |
| 52 | H 52 | −0.0077 0.0184 0.0001 | 2.10 | 11.349 | 11 |
| 53 | H 52 | −0.0032 −0.0056 0.0189 | 1.91 | 10.120 | 11 |
| 54 | H 52 | 0.0200 −0.0000 −0.0000 | 1.39 | 6.429 | 11 |
| 55 | H 55 | −0.0077 0.0184 0.0001 | 0.50 | 2.593 | 11 |
| 56 | H 55 | −0.0032 −0.0056 0.0189 | 3.15 | 15.493 | 11 |
| 57 | H 55 | 0.0200 −0.0000 −0.0000 | 0.44 | 2.025 | 11 |
| 58 | H 58 | −0.0077 0.0184 0.0001 | 0.57 | 3.114 | 11 |
| 59 | H 58 | −0.0032 −0.0056 0.0189 | 2.47 | 12.330 | 11 |
| 60 | H 58 | 0.0200 −0.0000 −0.0000 | 0.39 | 1.578 | 11 |
| 61 | H 61 | −0.0077 0.0184 0.0001 | 2.87 | 15.540 | 11 |
| 62 | H 61 | −0.0032 −0.0056 0.0189 | 0.75 | 3.582 | 11 |
| 63 | H 61 | 0.0200 −0.0000 −0.0000 | 0.37 | 1.459 | 11 |
| 64 | H 64 | −0.0077 0.0184 0.0001 | 3.90 | 18.714 | 11 |
| 65 | H 64 | −0.0032 −0.0056 0.0189 | 0.92 | 4.705 | 11 |
| 66 | H 64 | 0.0200 −0.0000 −0.0000 | 1.29 | 6.660 | 11 |
| 67 | Si 67 | −0.0077 0.0184 0.0001 | 2.19 | 9.911 | 11 |
| 68 | Si 67 | −0.0032 −0.0056 0.0189 | 5.09 | 26.203 | 11 |
| 69 | Si 67 | 0.0200 −0.0000 −0.0000 | 1.61 | 8.508 | 11 |
| 70 | Mo 70 | −0.0077 0.0184 0.0001 | 5.32 | 25.240 | 11 |
| 71 | Mo 70 | −0.0032 −0.0056 0.0189 | 5.06 | 25.793 | 11 |
| 72 | Mo 70 | 0.0200 −0.0000 −0.0000 | 4.97 | 27.826 | 11 |
| 73 | Mo 73 | −0.0077 0.0184 0.0001 | 5.13 | 23.978 | 11 |
| 74 | Mo 73 | −0.0032 −0.0056 0.0189 | 5.39 | 26.355 | 11 |
| 75 | Mo 73 | 0.0200 −0.0000 −0.0000 | 4.98 | 25.352 | 11 |
| 76 | Mo 76 | −0.0077 0.0184 0.0001 | 5.85 | 26.782 | 11 |
| 77 | Mo 76 | −0.0032 −0.0056 0.0189 | 5.91 | 27.353 | 11 |
| 78 | Mo 76 | 0.0200 −0.0000 −0.0000 | 3.96 | 32.288 | 11 |
| 79 | H 1 | 0.0077 −0.0184 −0.0001 | 0.38 | 2.101 | 11 |
| 80 | H 1 | 0.0032 0.0056 −0.0189 | 7.30 | 36.540 | 11 |
| 81 | H 1 | −0.0200 0.0000 0.0000 | 0.58 | 3.219 | 11 |
| 82 | H 4 | 0.0077 −0.0184 −0.0001 | 1.45 | 7.224 | 11 |
| 83 | H 4 | 0.0032 0.0056 −0.0189 | 4.03 | 20.349 | 11 |
| 84 | H 4 | −0.0200 0.0000 0.0000 | 0.28 | 1.436 | 11 |
| 85 | H 7 | 0.0077 −0.0184 −0.0001 | 0.94 | 5.056 | 11 |
| 86 | H 7 | 0.0032 0.0056 −0.0189 | 0.87 | 4.307 | 11 |
| 87 | H 7 | −0.0200 0.0000 0.0000 | 0.40 | 2.302 | 11 |
| 88 | H 10 | 0.0077 −0.0184 −0.0001 | 0.82 | 3.245 | 11 |
| 89 | H 10 | 0.0032 0.0056 −0.0189 | 1.18 | 5.584 | 11 |
| 90 | H 10 | −0.0200 0.0000 0.0000 | 1.28 | 7.346 | 11 |
| 91 | H 13 | 0.0077 −0.0184 −0.0001 | 1.12 | 4.431 | 11 |
| 92 | H 13 | 0.0032 0.0056 −0.0189 | 0.58 | 2.906 | 11 |
| 93 | H 13 | −0.0200 0.0000 0.0000 | 0.58 | 6.130 | 11 |
| 94 | H 16 | 0.0077 −0.0184 −0.0001 | 0.98 | 5.590 | 11 |
| 95 | H 16 | 0.0032 0.0056 −0.0189 | 0.79 | 3.789 | 11 |
| 96 | H 16 | −0.0200 0.0000 0.0000 | 0.85 | 4.326 | 11 |
| 97 | H 19 | 0.0077 −0.0184 −0.0001 | 2.03 | 12.014 | 11 |
| 98 | H 19 | 0.0032 0.0056 −0.0189 | 3.98 | 17.972 | 11 |
| 99 | H 19 | −0.0200 0.0000 0.0000 | 0.23 | 0.966 | 11 |
| 100 | H 22 | 0.0077 −0.0184 −0.0001 | 1.13 | 5.808 | 11 |
| 101 | H 22 | 0.0032 0.0056 −0.0189 | 0.63 | 3.375 | 11 |
| 102 | H 22 | −0.0200 0.0000 0.0000 | 0.43 | 2.051 | 11 |
| 103 | H 25 | 0.0077 −0.0184 −0.0001 | 0.35 | 1.529 | 11 |
| 104 | H 25 | 0.0032 0.0056 −0.0189 | 6.47 | 32.257 | 11 |
| 105 | H 25 | −0.0200 0.0000 0.0000 | 0.57 | 2.529 | 11 |
| 106 | H 28 | 0.0077 −0.0184 −0.0001 | 1.17 | 5.960 | 11 |
| 107 | H 28 | 0.0032 0.0056 −0.0189 | 1.15 | 5.741 | 11 |
| 108 | H 28 | −0.0200 0.0000 0.0000 | 0.32 | 1.834 | 11 |
| 109 | H 31 | 0.0077 −0.0184 −0.0001 | 1.58 | 7.874 | 11 |
| 110 | H 31 | 0.0032 0.0056 −0.0189 | 3.89 | 19.246 | 11 |
| 111 | H 31 | −0.0200 0.0000 0.0000 | 0.20 | 0.931 | 11 |
| 112 | H 34 | 0.0077 −0.0184 −0.0001 | 3.33 | 15.098 | 11 |
| 113 | H 34 | 0.0032 0.0056 −0.0189 | 2.83 | 16.088 | 11 |
| 114 | H 34 | −0.0200 0.0000 0.0000 | 0.12 | 0.613 | 11 |
| 115 | H 37 | 0.0077 −0.0184 −0.0001 | 1.12 | 3.705 | 11 |
| 116 | H 37 | 0.0032 0.0056 −0.0189 | 1.56 | 6.755 | 11 |
| 117 | H 37 | −0.0200 0.0000 0.0000 | 0.40 | 8.960 | 11 |
| 118 | H 40 | 0.0077 −0.0184 −0.0001 | 0.66 | 2.858 | 11 |
| 119 | H 40 | 0.0032 0.0056 −0.0189 | 0.77 | 4.343 | 11 |
| 120 | H 40 | −0.0200 0.0000 0.0000 | 1.62 | 7.596 | 11 |
| 121 | H 43 | 0.0077 −0.0184 −0.0001 | 1.04 | 2.972 | 11 |
| 122 | H 43 | 0.0032 0.0056 −0.0189 | 2.56 | 12.786 | 11 |
| 123 | H 43 | −0.0200 0.0000 0.0000 | −0.03 | 2.240 | 11 |
| 124 | H 46 | 0.0077 −0.0184 −0.0001 | 0.80 | 3.715 | 11 |
| 125 | H 46 | 0.0032 0.0056 −0.0189 | 1.63 | 7.355 | 11 |
| 126 | H 46 | −0.0200 0.0000 0.0000 | 0.32 | 3.133 | 11 |
| 127 | H 49 | 0.0077 −0.0184 −0.0001 | 2.27 | 11.786 | 11 |
| 128 | H 49 | 0.0032 0.0056 −0.0189 | 0.77 | 4.170 | 11 |
| 129 | H 49 | −0.0200 0.0000 0.0000 | 0.32 | 1.609 | 11 |
| 130 | H 52 | 0.0077 −0.0184 −0.0001 | 2.71 | 12.726 | 11 |
| 131 | H 52 | 0.0032 0.0056 −0.0189 | 2.18 | 10.334 | 11 |
| 132 | H 52 | −0.0200 0.0000 0.0000 | 1.20 | 6.490 | 11 |
| 133 | H 55 | 0.0077 −0.0184 −0.0001 | 0.56 | 2.664 | 11 |
| 134 | H 55 | 0.0032 0.0056 −0.0189 | 3.33 | 16.924 | 11 |
| 135 | H 55 | −0.0200 0.0000 0.0000 | 0.37 | 2.036 | 11 |
| 136 | H 58 | 0.0077 −0.0184 −0.0001 | 0.69 | 3.119 | 11 |
| 137 | H 58 | 0.0032 0.0056 −0.0189 | 2.28 | 11.371 | 11 |
| 138 | H 58 | −0.0200 0.0000 0.0000 | 0.25 | 1.598 | 11 |
| 139 | H 61 | 0.0077 −0.0184 −0.0001 | 3.56 | 16.585 | 11 |
| 140 | H 61 | 0.0032 0.0056 −0.0189 | 0.63 | 3.297 | 11 |
| 141 | H 61 | −0.0200 0.0000 0.0000 | 0.17 | 1.248 | 11 |
| 142 | H 64 | 0.0077 −0.0184 −0.0001 | 3.31 | 17.312 | 11 |
| 143 | H 64 | 0.0032 0.0056 −0.0189 | 1.03 | 5.040 | 11 |
| 144 | H 64 | −0.0200 0.0000 0.0000 | 1.36 | 6.578 | 11 |
| 145 | Si 67 | 0.0077 −0.0184 −0.0001 | 1.74 | 9.689 | 11 |
| 146 | Si 67 | 0.0032 0.0056 −0.0189 | 5.12 | 24.839 | 11 |
| 147 | Si 67 | −0.0200 0.0000 0.0000 | 1.80 | 8.505 | 11 |
| 148 | Mo 70 | 0.0077 −0.0184 −0.0001 | 4.68 | 24.763 | 11 |
| 149 | Mo 70 | 0.0032 0.0056 −0.0189 | 5.51 | 27.067 | 11 |
| 150 | Mo 70 | −0.0200 0.0000 0.0000 | 6.10 | 27.471 | 11 |
| 151 | Mo 73 | 0.0077 −0.0184 −0.0001 | 4.45 | 23.884 | 11 |
| 152 | Mo 73 | 0.0032 0.0056 −0.0189 | 5.08 | 25.959 | 11 |
| 153 | Mo 73 | −0.0200 0.0000 0.0000 | 5.09 | 24.995 | 11 |
| 154 | Mo 76 | 0.0077 −0.0184 −0.0001 | 4.99 | 27.371 | 11 |
| 155 | Mo 76 | 0.0032 0.0056 −0.0189 | 4.95 | 26.948 | 11 |
| 156 | Mo 76 | −0.0200 0.0000 0.0000 | 8.79 | 31.450 | 11 |

## The run that the report quotes

```
DAV:   5    -0.482028074216E+03   -0.23857E-03   -0.67779E-02  4176   0.104E+00    0.138E+00
DAV:   6    -0.482029978704E+03   -0.19045E-02   -0.12427E-02  4384   0.534E-01    0.380E-01
DAV:   7    -0.482029843689E+03    0.13502E-03   -0.48246E-03  4600   0.307E-01    0.121E-01
DAV:   8    -0.482029918924E+03   -0.75235E-04   -0.79595E-04  3984   0.105E-01    0.728E-02
DAV:   9    -0.482029943358E+03   -0.24433E-04   -0.11446E-04  4128   0.452E-02    0.338E-02
DAV:  10    -0.482029952769E+03   -0.94112E-05   -0.28633E-05  3968   0.332E-02    0.128E-02
DAV:  11    -0.482029953733E+03   -0.96412E-06   -0.66617E-06  3240   0.203E-02
   1 F= -.48202995E+03 E0= -.48202995E+03  d E =-.537739E-10
```

```
  FREE ENERGIE OF THE ION-ELECTRON SYSTEM (eV)
  ---------------------------------------------------
  free  energy   TOTEN  =      -482.02995373 eV

  energy  without entropy=     -482.02995373  energy(sigma->0) =     -482.02995373
 POSITION                                       TOTAL-FORCE (eV/Angst)
 -----------------------------------------------------------------------------------
     -0.11029      6.30791      0.53874        -0.210004     -0.266202      0.664637
      3.00190      6.30106      0.55151        -0.001959     -0.002091      0.005828
      6.11732      6.29981      0.54536        -0.001929     -0.002098      0.005825
      0.03726      1.68513      0.28480         0.000623     -0.001445     -0.001467
      3.15269      1.68387      0.27864         0.000722     -0.001564     -0.001485
      6.26811      1.68262      0.27248         0.000702     -0.001407     -0.001482
      1.59868      5.92385      2.64636        -0.003498     -0.005384     -0.002239
      4.71411      5.92259      2.64021        -0.003206     -0.005241     -0.001908
     -1.51674      5.92510      2.65252        -0.002436     -0.005242     -0.002897
     -0.00885      4.52284      2.36393        -0.009833      0.006124      0.001981
      3.10657      4.52159      2.35777        -0.009569      0.005203      0.002777
      6.22200      4.52034      2.35161        -0.009691      0.005204      0.002681
      0.02926      0.11233      4.70716        -0.032010     -0.000918     -0.005957
      3.14469      0.11108      4.70100        -0.032069     -0.000919     -0.005871
      6.26011      0.10983      4.69485        -0.031881     -0.000722     -0.005845
      1.68428      1.44255      3.96897        -0.000691     -0.006805     -0.000582
      4.79971      1.44129      3.96281        -0.000758     -0.006669     -0.000504
     -1.43114      1.44380      3.97513        -0.000916     -0.006671     -0.000436
      1.59456      3.05539      1.63814         0.001871     -0.018218      0.012907
      4.70998      3.05413      1.63198         0.001830     -0.018034      0.012834
     -1.52087      3.05664      1.64430         0.001809     -0.018058      0.012866
      0.82209      3.70402      5.07223         0.001059     -0.000843     -0.001927
      3.93752      3.70277      5.06607         0.000997     -0.000844     -0.001894
     -2.29333      3.70527      5.07838         0.001046     -0.000912     -0.001759
     -1.27698      4.19531      7.91676         0.208323      0.265667     -0.656834
      1.83844      4.19405      7.91060         0.001511      0.002208     -0.005030
      4.95387      4.19280      7.90445         0.001589      0.002246     -0.005144
      0.20358      3.09313      6.32393        -0.001976     -0.001887     -0.000889
      3.31901      3.09187      6.31777        -0.002253     -0.001515     -0.000252
     -2.91184      3.09438      6.33008        -0.002481     -0.001672     -0.000802
     -1.20863     -1.00417      7.64537        -0.000354      0.001843      0.001244
      1.90679     -1.00542      7.63921        -0.000335      0.001714      0.001176
      5.02222     -1.00667      7.63305        -0.000282      0.001845      0.001270
      1.59764      2.43003      2.12490        -0.000459      0.014706     -0.014391
      4.71307      2.42878      2.11875        -0.000361      0.014734     -0.014342
     -1.51778      2.43128      2.13106        -0.000332      0.014831     -0.014328
      0.06255     -0.68093      2.82980        -0.069387     -0.008722     -0.003903
      3.17797     -0.68218      2.82364        -0.069822     -0.009218     -0.004445
      6.29340     -0.68343      2.81748        -0.069382     -0.008696     -0.003949
      1.78246      2.39559      5.91679         0.004639      0.006718     -0.002198
      4.89789      2.39434      5.91063         0.004640      0.006738     -0.002297
     -1.33296      2.39684      5.92294         0.004316      0.006864     -0.002254
      1.68365     -0.98224      5.42327        -0.023853      0.014207      0.001802
      4.79908     -0.98350      5.41711        -0.023684      0.014168      0.001852
      7.91450     -0.98475      5.41095        -0.023768      0.014143      0.001911
     -0.02448      2.89745      3.40809        -0.015185     -0.003582      0.003162
      3.09095      2.89619      3.40194        -0.015104     -0.003598      0.003269
      6.20637      2.89494      3.39578        -0.015029     -0.003744      0.003411
      1.60364     -0.12844      1.86049         0.000102     -0.007739     -0.006183
      4.71906     -0.12970      1.85434         0.000326     -0.007288     -0.005842
      7.83449     -0.13095      1.84818         0.000070     -0.007036     -0.006432
      0.13096      1.27719      6.71772        -0.005226      0.009423      0.008416
      3.24639      1.27594      6.71157        -0.005278      0.009541      0.008393
      6.36181      1.27469      6.70541        -0.005510      0.009582      0.008299
     -0.01231      5.36751      6.25644        -0.001279      0.001495     -0.001553
      3.10312      5.36626      6.25028        -0.001942      0.000897      0.000159
     -3.12773      5.36876      6.26260        -0.002201      0.001049     -0.000269
      1.54449      4.72425      1.67002        -0.003947      0.001900     -0.002473
      4.65991      4.72299      1.66386        -0.003743      0.001832     -0.002443
     -1.57094      4.72550      1.67618        -0.003090      0.002360     -0.002361
      1.72980      0.61959      2.13870        -0.004172      0.013915      0.000578
      4.84523      0.61834      2.13254        -0.004257      0.014169      0.000490
      7.96065      0.61709      2.12638        -0.004262      0.013824      0.000786
      0.59146      0.71606      6.32029         0.002402     -0.010665     -0.000909
      3.70688      0.71480      6.31413         0.002349     -0.010546     -0.000937
      6.82231      0.71355      6.30797         0.002526     -0.010654     -0.001175
      0.01240      5.54119      4.78018         0.004562     -0.009569      0.004514
      3.12783      5.53994      4.77402         0.004648     -0.009365      0.003201
     -3.10302      5.54244      4.78634         0.004987     -0.009186      0.003564
      1.59696      4.15686      3.27303         0.029267     -0.003113      0.009650
      4.71238      4.15561      3.26687         0.029323     -0.003451      0.010513
     -1.51847      4.15812      3.27918         0.029479     -0.003867      0.009760
      0.23430      2.04324      5.02022         0.004134     -0.018054     -0.010132
      3.34973      2.04199      5.01406         0.003593     -0.017581     -0.010475
      6.46515      2.04074      5.00790         0.004468     -0.017533     -0.009609
      1.74624     -0.47137      3.78561         0.124352      0.026727      0.006387
      4.86166     -0.47263      3.77945         0.123272      0.026216      0.005428
      7.97709     -0.47388      3.77330         0.123871      0.026476      0.006530
 -----------------------------------------------------------------------------------
    total drift:                                0.002481     -0.005882      0.001871
```

## Frequencies at the wave vectors that the supercell holds, in THz

(−0.333, −0.333, 0.000): 2.80 3.26 3.88 4.04 4.34 4.66 4.83 5.32 5.86 6.18 6.53 6.66 6.82 6.94 7.20 7.32 7.91 7.96 8.25 8.88 8.99 9.37 9.79 10.27 10.98 11.69 12.50 13.06 14.12 14.67 15.41 16.36 17.26 18.11 18.47 19.27 19.70 20.46 21.48 21.77 22.24 22.78 23.46 24.01 24.38 24.77 25.62 25.83 26.18 27.35 28.20 30.53 31.81 32.86 34.35 35.14 35.36 36.44 37.07 37.75 39.72 39.99 42.35 44.10 45.03 46.05 46.86 48.22 52.04 55.23 55.66 58.95 65.00 94.26 100.50 107.50 130.08 130.32
